# Phonons of S12 in DFT: Sr4Cu8Si5Se3O24

Calculated with VASP (r²SCAN+rVV10) and phonopy.

## The displacements

| Run | Atom | Displacement (Å) | Energy above the undisplaced cell (meV) | Restoring force over displacement (eV/Å²) | Electronic steps |
| --- | --- | --- | --- | --- | --- |
| 1 | O 1 | 0.0200 −0.0000 −0.0000 | 6.32 | 32.730 | 16 |
| 2 | O 1 | −0.0053 0.0193 0.0001 | 5.25 | 25.646 | 19 |
| 3 | O 1 | −0.0000 −0.0061 0.0191 | 1.17 | 4.995 | 16 |
| 4 | O 2 | 0.0200 −0.0000 −0.0000 | 1.50 | 8.177 | 16 |
| 5 | O 2 | −0.0053 0.0193 0.0001 | 6.87 | 34.111 | 19 |
| 6 | O 2 | −0.0000 −0.0061 0.0191 | 3.12 | 16.180 | 19 |
| 7 | O 3 | 0.0200 −0.0000 −0.0000 | 5.65 | 28.273 | 16 |
| 8 | O 3 | −0.0053 0.0193 0.0001 | 1.25 | 5.759 | 16 |
| 9 | O 3 | −0.0000 −0.0061 0.0191 | 3.52 | 18.176 | 16 |
| 10 | O 4 | 0.0200 −0.0000 −0.0000 | 4.69 | 23.340 | 16 |
| 11 | O 4 | −0.0053 0.0193 0.0001 | 1.73 | 8.618 | 16 |
| 12 | O 4 | −0.0000 −0.0061 0.0191 | 2.82 | 14.162 | 16 |
| 13 | O 5 | 0.0200 −0.0000 −0.0000 | 2.34 | 11.376 | 16 |
| 14 | O 5 | −0.0053 0.0193 0.0001 | 4.28 | 21.850 | 16 |
| 15 | O 5 | −0.0000 −0.0061 0.0191 | 9.93 | 50.859 | 19 |
| 16 | O 6 | 0.0200 −0.0000 −0.0000 | 6.65 | 33.663 | 16 |
| 17 | O 6 | −0.0053 0.0193 0.0001 | 6.30 | 31.511 | 16 |
| 18 | O 6 | −0.0000 −0.0061 0.0191 | 1.63 | 8.017 | 16 |
| 19 | O 7 | 0.0200 −0.0000 −0.0000 | 4.42 | 20.504 | 16 |
| 20 | O 7 | −0.0053 0.0193 0.0001 | 1.06 | 5.605 | 16 |
| 21 | O 7 | −0.0000 −0.0061 0.0191 | 1.72 | 7.040 | 19 |
| 22 | O 8 | 0.0200 −0.0000 −0.0000 | 1.80 | 8.969 | 16 |
| 23 | O 8 | −0.0053 0.0193 0.0001 | 3.82 | 19.664 | 16 |
| 24 | O 8 | −0.0000 −0.0061 0.0191 | 1.36 | 6.172 | 16 |
| 25 | O 9 | 0.0200 −0.0000 −0.0000 | 3.15 | 15.629 | 16 |
| 26 | O 9 | −0.0053 0.0193 0.0001 | 3.42 | 17.111 | 19 |
| 27 | O 9 | −0.0000 −0.0061 0.0191 | 5.12 | 25.405 | 16 |
| 28 | O 10 | 0.0200 −0.0000 −0.0000 | 3.23 | 16.188 | 16 |
| 29 | O 10 | −0.0053 0.0193 0.0001 | 2.67 | 13.922 | 16 |
| 30 | O 10 | −0.0000 −0.0061 0.0191 | 4.82 | 24.562 | 16 |
| 31 | O 11 | 0.0200 −0.0000 −0.0000 | 0.70 | 4.649 | 19 |
| 32 | O 11 | −0.0053 0.0193 0.0001 | 2.01 | 9.617 | 16 |
| 33 | O 11 | −0.0000 −0.0061 0.0191 | 4.64 | 23.082 | 16 |
| 34 | O 12 | 0.0200 −0.0000 −0.0000 | 5.15 | 25.703 | 16 |
| 35 | O 12 | −0.0053 0.0193 0.0001 | 3.21 | 16.002 | 16 |
| 36 | O 12 | −0.0000 −0.0061 0.0191 | 3.27 | 16.336 | 16 |
| 37 | O 13 | 0.0200 −0.0000 −0.0000 | 3.79 | 18.441 | 19 |
| 38 | O 13 | −0.0053 0.0193 0.0001 | 0.59 | 4.740 | 16 |
| 39 | O 13 | −0.0000 −0.0061 0.0191 | 2.90 | 14.109 | 19 |
| 40 | O 14 | 0.0200 −0.0000 −0.0000 | 3.00 | 14.606 | 16 |
| 41 | O 14 | −0.0053 0.0193 0.0001 | 1.58 | 7.766 | 16 |
| 42 | O 14 | −0.0000 −0.0061 0.0191 | 3.70 | 19.639 | 18 |
| 43 | O 15 | 0.0200 −0.0000 −0.0000 | 2.24 | 11.347 | 19 |
| 44 | O 15 | −0.0053 0.0193 0.0001 | 6.61 | 33.467 | 19 |
| 45 | O 15 | −0.0000 −0.0061 0.0191 | 3.52 | 17.947 | 19 |
| 46 | O 16 | 0.0200 −0.0000 −0.0000 | 3.00 | 15.537 | 16 |
| 47 | O 16 | −0.0053 0.0193 0.0001 | 3.21 | 15.423 | 16 |
| 48 | O 16 | −0.0000 −0.0061 0.0191 | 4.11 | 20.772 | 18 |
| 49 | O 17 | 0.0200 −0.0000 −0.0000 | 2.11 | 9.958 | 16 |
| 50 | O 17 | −0.0053 0.0193 0.0001 | 4.67 | 22.872 | 19 |
| 51 | O 17 | −0.0000 −0.0061 0.0191 | 1.92 | 10.459 | 16 |
| 52 | O 18 | 0.0200 −0.0000 −0.0000 | 5.30 | 26.725 | 19 |
| 53 | O 18 | −0.0053 0.0193 0.0001 | 1.19 | 6.539 | 19 |
| 54 | O 18 | −0.0000 −0.0061 0.0191 | 3.61 | 18.266 | 18 |
| 55 | O 19 | 0.0200 −0.0000 −0.0000 | 3.02 | 15.638 | 16 |
| 56 | O 19 | −0.0053 0.0193 0.0001 | 3.37 | 16.867 | 16 |
| 57 | O 19 | −0.0000 −0.0061 0.0191 | 4.01 | 19.796 | 16 |
| 58 | O 20 | 0.0200 −0.0000 −0.0000 | 3.81 | 18.995 | 16 |
| 59 | O 20 | −0.0053 0.0193 0.0001 | 7.33 | 36.582 | 16 |
| 60 | O 20 | −0.0000 −0.0061 0.0191 | 1.71 | 9.351 | 16 |
| 61 | O 21 | 0.0200 −0.0000 −0.0000 | 2.63 | 12.467 | 16 |
| 62 | O 21 | −0.0053 0.0193 0.0001 | 2.22 | 12.707 | 19 |
| 63 | O 21 | −0.0000 −0.0061 0.0191 | 2.86 | 14.430 | 16 |
| 64 | O 22 | 0.0200 −0.0000 −0.0000 | 1.01 | 4.862 | 16 |
| 65 | O 22 | −0.0053 0.0193 0.0001 | 4.27 | 21.402 | 16 |
| 66 | O 22 | −0.0000 −0.0061 0.0191 | 3.01 | 13.329 | 16 |
| 67 | O 23 | 0.0200 −0.0000 −0.0000 | 1.87 | 9.728 | 16 |
| 68 | O 23 | −0.0053 0.0193 0.0001 | 2.10 | 10.592 | 16 |
| 69 | O 23 | −0.0000 −0.0061 0.0191 | 6.73 | 33.454 | 16 |
| 70 | O 24 | 0.0200 −0.0000 −0.0000 | 1.94 | 9.339 | 16 |
| 71 | O 24 | −0.0053 0.0193 0.0001 | 1.58 | 7.156 | 16 |
| 72 | O 24 | −0.0000 −0.0061 0.0191 | 3.37 | 16.273 | 16 |
| 73 | Si 25 | 0.0200 −0.0000 −0.0000 | 8.98 | 44.082 | 16 |
| 74 | Si 25 | −0.0053 0.0193 0.0001 | 8.21 | 40.905 | 16 |
| 75 | Si 25 | −0.0000 −0.0061 0.0191 | 10.16 | 51.174 | 16 |
| 76 | Si 26 | 0.0200 −0.0000 −0.0000 | 9.93 | 50.227 | 16 |
| 77 | Si 26 | −0.0053 0.0193 0.0001 | 7.79 | 39.219 | 16 |
| 78 | Si 26 | −0.0000 −0.0061 0.0191 | 8.73 | 42.770 | 16 |
| 79 | Si 27 | 0.0200 −0.0000 −0.0000 | 10.13 | 49.856 | 16 |
| 80 | Si 27 | −0.0053 0.0193 0.0001 | 9.70 | 49.062 | 16 |
| 81 | Si 27 | −0.0000 −0.0061 0.0191 | 8.64 | 42.843 | 16 |
| 82 | Si 28 | 0.0200 −0.0000 −0.0000 | 9.33 | 46.987 | 19 |
| 83 | Si 28 | −0.0053 0.0193 0.0001 | 7.93 | 40.014 | 16 |
| 84 | Si 28 | −0.0000 −0.0061 0.0191 | 9.42 | 46.664 | 16 |
| 85 | Si 29 | 0.0200 −0.0000 −0.0000 | 9.15 | 45.723 | 16 |
| 86 | Si 29 | −0.0053 0.0193 0.0001 | 8.54 | 42.347 | 16 |
| 87 | Si 29 | −0.0000 −0.0061 0.0191 | 8.72 | 43.447 | 16 |
| 88 | Cu 30 | 0.0200 −0.0000 −0.0000 | 3.37 | 16.781 | 16 |
| 89 | Cu 30 | −0.0053 0.0193 0.0001 | 0.64 | 3.248 | 19 |
| 90 | Cu 30 | −0.0000 −0.0061 0.0191 | 2.07 | 10.110 | 16 |
| 91 | Cu 31 | 0.0200 −0.0000 −0.0000 | 0.72 | 3.226 | 16 |
| 92 | Cu 31 | −0.0053 0.0193 0.0001 | 3.24 | 16.222 | 16 |
| 93 | Cu 31 | −0.0000 −0.0061 0.0191 | 0.58 | 3.169 | 19 |
| 94 | Cu 32 | 0.0200 −0.0000 −0.0000 | 0.96 | 4.674 | 19 |
| 95 | Cu 32 | −0.0053 0.0193 0.0001 | 2.15 | 10.637 | 16 |
| 96 | Cu 32 | −0.0000 −0.0061 0.0191 | 1.54 | 8.176 | 16 |
| 97 | Cu 33 | 0.0200 −0.0000 −0.0000 | 0.54 | 2.290 | 16 |
| 98 | Cu 33 | −0.0053 0.0193 0.0001 | 3.01 | 15.100 | 16 |
| 99 | Cu 33 | −0.0000 −0.0061 0.0191 | 1.26 | 6.570 | 16 |
| 100 | Cu 34 | 0.0200 −0.0000 −0.0000 | 1.08 | 4.725 | 16 |
| 101 | Cu 34 | −0.0053 0.0193 0.0001 | 0.99 | 4.721 | 19 |
| 102 | Cu 34 | −0.0000 −0.0061 0.0191 | 3.27 | 16.373 | 16 |
| 103 | Cu 35 | 0.0200 −0.0000 −0.0000 | 0.67 | 3.446 | 16 |
| 104 | Cu 35 | −0.0053 0.0193 0.0001 | 0.64 | 3.280 | 16 |
| 105 | Cu 35 | −0.0000 −0.0061 0.0191 | 2.96 | 14.435 | 19 |
| 106 | Cu 36 | 0.0200 −0.0000 −0.0000 | 0.89 | 4.188 | 19 |
| 107 | Cu 36 | −0.0053 0.0193 0.0001 | 1.39 | 7.429 | 19 |
| 108 | Cu 36 | −0.0000 −0.0061 0.0191 | 1.52 | 5.871 | 19 |
| 109 | Cu 37 | 0.0200 −0.0000 −0.0000 | 1.26 | 6.350 | 19 |
| 110 | Cu 37 | −0.0053 0.0193 0.0001 | 3.00 | 14.491 | 16 |
| 111 | Cu 37 | −0.0000 −0.0061 0.0191 | 0.90 | 3.776 | 19 |
| 112 | Se 38 | 0.0200 −0.0000 −0.0000 | 6.76 | 34.407 | 16 |
| 113 | Se 38 | −0.0053 0.0193 0.0001 | 5.33 | 26.030 | 16 |
| 114 | Se 38 | −0.0000 −0.0061 0.0191 | 5.65 | 31.034 | 16 |
| 115 | Se 39 | 0.0200 −0.0000 −0.0000 | 6.40 | 32.502 | 16 |
| 116 | Se 39 | −0.0053 0.0193 0.0001 | 6.30 | 30.664 | 18 |
| 117 | Se 39 | −0.0000 −0.0061 0.0191 | 6.39 | 31.987 | 16 |
| 118 | Se 40 | 0.0200 −0.0000 −0.0000 | 5.70 | 29.208 | 16 |
| 119 | Se 40 | −0.0053 0.0193 0.0001 | 6.09 | 30.812 | 16 |
| 120 | Se 40 | −0.0000 −0.0061 0.0191 | 6.18 | 33.029 | 16 |
| 121 | Sr 41 | 0.0200 −0.0000 −0.0000 | 1.24 | 5.862 | 16 |
| 122 | Sr 41 | −0.0053 0.0193 0.0001 | 1.46 | 7.297 | 19 |
| 123 | Sr 41 | −0.0000 −0.0061 0.0191 | 1.10 | 4.912 | 16 |
| 124 | Sr 42 | 0.0200 −0.0000 −0.0000 | 1.25 | 6.482 | 16 |
| 125 | Sr 42 | −0.0053 0.0193 0.0001 | 1.61 | 8.274 | 16 |
| 126 | Sr 42 | −0.0000 −0.0061 0.0191 | 1.61 | 8.061 | 16 |
| 127 | Sr 43 | 0.0200 −0.0000 −0.0000 | 1.09 | 5.853 | 16 |
| 128 | Sr 43 | −0.0053 0.0193 0.0001 | 1.50 | 7.292 | 16 |
| 129 | Sr 43 | −0.0000 −0.0061 0.0191 | 1.07 | 5.679 | 16 |
| 130 | Sr 44 | 0.0200 −0.0000 −0.0000 | 1.07 | 5.180 | 19 |
| 131 | Sr 44 | −0.0053 0.0193 0.0001 | 0.92 | 4.591 | 16 |
| 132 | Sr 44 | −0.0000 −0.0061 0.0191 | 0.82 | 4.057 | 16 |
| 133 | O 1 | −0.0200 0.0000 0.0000 | 6.25 | 30.192 | 19 |
| 134 | O 1 | 0.0053 −0.0193 −0.0001 | 5.15 | 26.401 | 16 |
| 135 | O 1 | 0.0000 0.0061 −0.0191 | 0.84 | 5.063 | 16 |
| 136 | O 2 | −0.0200 0.0000 0.0000 | 1.81 | 8.371 | 19 |
| 137 | O 2 | 0.0053 −0.0193 −0.0001 | 6.46 | 32.577 | 16 |
| 138 | O 2 | 0.0000 0.0061 −0.0191 | 3.48 | 16.838 | 16 |
| 139 | O 3 | −0.0200 0.0000 0.0000 | 5.38 | 26.883 | 19 |
| 140 | O 3 | 0.0053 −0.0193 −0.0001 | 1.09 | 5.961 | 16 |
| 141 | O 3 | 0.0000 0.0061 −0.0191 | 3.83 | 18.671 | 16 |
| 142 | O 4 | −0.0200 0.0000 0.0000 | 4.91 | 24.616 | 19 |
| 143 | O 4 | 0.0053 −0.0193 −0.0001 | 1.67 | 8.373 | 19 |
| 144 | O 4 | 0.0000 0.0061 −0.0191 | 2.83 | 14.109 | 16 |
| 145 | O 5 | −0.0200 0.0000 0.0000 | 2.19 | 11.286 | 16 |
| 146 | O 5 | 0.0053 −0.0193 −0.0001 | 4.71 | 23.195 | 19 |
| 147 | O 5 | 0.0000 0.0061 −0.0191 | 10.56 | 51.764 | 16 |
| 148 | O 6 | −0.0200 0.0000 0.0000 | 6.29 | 31.061 | 16 |
| 149 | O 6 | 0.0053 −0.0193 −0.0001 | 6.06 | 30.318 | 16 |
| 150 | O 6 | 0.0000 0.0061 −0.0191 | 1.61 | 8.209 | 16 |
| 151 | O 7 | −0.0200 0.0000 0.0000 | 4.18 | 22.519 | 16 |
| 152 | O 7 | 0.0053 −0.0193 −0.0001 | 1.17 | 5.540 | 18 |
| 153 | O 7 | 0.0000 0.0061 −0.0191 | 1.13 | 7.198 | 16 |
| 154 | O 8 | −0.0200 0.0000 0.0000 | 1.76 | 8.793 | 16 |
| 155 | O 8 | 0.0053 −0.0193 −0.0001 | 3.57 | 17.284 | 16 |
| 156 | O 8 | 0.0000 0.0061 −0.0191 | 1.12 | 6.249 | 16 |
| 157 | O 9 | −0.0200 0.0000 0.0000 | 3.18 | 16.012 | 16 |
| 158 | O 9 | 0.0053 −0.0193 −0.0001 | 3.57 | 17.905 | 16 |
| 159 | O 9 | 0.0000 0.0061 −0.0191 | 5.37 | 27.114 | 16 |
| 160 | O 10 | −0.0200 0.0000 0.0000 | 3.30 | 16.529 | 16 |
| 161 | O 10 | 0.0053 −0.0193 −0.0001 | 2.94 | 14.166 | 16 |
| 162 | O 10 | 0.0000 0.0061 −0.0191 | 4.71 | 23.115 | 16 |
| 163 | O 11 | −0.0200 0.0000 0.0000 | 1.17 | 4.713 | 16 |
| 164 | O 11 | 0.0053 −0.0193 −0.0001 | 2.00 | 10.508 | 19 |
| 165 | O 11 | 0.0000 0.0061 −0.0191 | 5.14 | 25.840 | 16 |
| 166 | O 12 | −0.0200 0.0000 0.0000 | 5.29 | 26.520 | 19 |
| 167 | O 12 | 0.0053 −0.0193 −0.0001 | 3.13 | 15.708 | 16 |
| 168 | O 12 | 0.0000 0.0061 −0.0191 | 3.23 | 16.224 | 16 |
| 169 | O 13 | −0.0200 0.0000 0.0000 | 3.73 | 19.227 | 16 |
| 170 | O 13 | 0.0053 −0.0193 −0.0001 | 1.30 | 4.703 | 16 |
| 171 | O 13 | 0.0000 0.0061 −0.0191 | 2.70 | 13.921 | 16 |
| 172 | O 14 | −0.0200 0.0000 0.0000 | 2.71 | 14.005 | 16 |
| 173 | O 14 | 0.0053 −0.0193 −0.0001 | 1.57 | 8.026 | 16 |
| 174 | O 14 | 0.0000 0.0061 −0.0191 | 4.25 | 20.176 | 15 |
| 175 | O 15 | −0.0200 0.0000 0.0000 | 2.31 | 11.349 | 16 |
| 176 | O 15 | 0.0053 −0.0193 −0.0001 | 6.23 | 30.845 | 18 |
| 177 | O 15 | 0.0000 0.0061 −0.0191 | 3.68 | 18.062 | 16 |
| 178 | O 16 | −0.0200 0.0000 0.0000 | 3.33 | 16.183 | 16 |
| 179 | O 16 | 0.0053 −0.0193 −0.0001 | 2.75 | 14.461 | 16 |
| 180 | O 16 | 0.0000 0.0061 −0.0191 | 4.20 | 20.891 | 16 |
| 181 | O 17 | −0.0200 0.0000 0.0000 | 1.86 | 9.920 | 19 |
| 182 | O 17 | 0.0053 −0.0193 −0.0001 | 4.94 | 25.239 | 16 |
| 183 | O 17 | 0.0000 0.0061 −0.0191 | 2.25 | 10.440 | 16 |
| 184 | O 18 | −0.0200 0.0000 0.0000 | 5.08 | 25.215 | 16 |
| 185 | O 18 | 0.0053 −0.0193 −0.0001 | 1.39 | 6.359 | 16 |
| 186 | O 18 | 0.0000 0.0061 −0.0191 | 3.77 | 18.704 | 16 |
| 187 | O 19 | −0.0200 0.0000 0.0000 | 3.22 | 15.588 | 16 |
| 188 | O 19 | 0.0053 −0.0193 −0.0001 | 3.21 | 16.063 | 19 |
| 189 | O 19 | 0.0000 0.0061 −0.0191 | 3.69 | 18.761 | 16 |
| 190 | O 20 | −0.0200 0.0000 0.0000 | 3.66 | 18.417 | 16 |
| 191 | O 20 | 0.0053 −0.0193 −0.0001 | 7.30 | 36.659 | 16 |
| 192 | O 20 | 0.0000 0.0061 −0.0191 | 2.02 | 9.296 | 19 |
| 193 | O 21 | −0.0200 0.0000 0.0000 | 2.20 | 11.729 | 19 |
| 194 | O 21 | 0.0053 −0.0193 −0.0001 | 2.73 | 12.086 | 16 |
| 195 | O 21 | 0.0000 0.0061 −0.0191 | 3.10 | 15.401 | 19 |
| 196 | O 22 | −0.0200 0.0000 0.0000 | 0.95 | 4.979 | 19 |
| 197 | O 22 | 0.0053 −0.0193 −0.0001 | 4.79 | 23.967 | 16 |
| 198 | O 22 | 0.0000 0.0061 −0.0191 | 2.30 | 13.213 | 16 |
| 199 | O 23 | −0.0200 0.0000 0.0000 | 2.00 | 9.648 | 16 |
| 200 | O 23 | 0.0053 −0.0193 −0.0001 | 2.17 | 10.816 | 16 |
| 201 | O 23 | 0.0000 0.0061 −0.0191 | 7.26 | 36.638 | 19 |
| 202 | O 24 | −0.0200 0.0000 0.0000 | 1.76 | 9.204 | 16 |
| 203 | O 24 | 0.0053 −0.0193 −0.0001 | 1.25 | 7.017 | 19 |
| 204 | O 24 | 0.0000 0.0061 −0.0191 | 2.98 | 15.474 | 16 |
| 205 | Si 25 | −0.0200 0.0000 0.0000 | 9.14 | 46.558 | 16 |
| 206 | Si 25 | 0.0053 −0.0193 −0.0001 | 8.29 | 41.613 | 16 |
| 207 | Si 25 | 0.0000 0.0061 −0.0191 | 9.81 | 48.721 | 16 |
| 208 | Si 26 | −0.0200 0.0000 0.0000 | 10.22 | 50.579 | 16 |
| 209 | Si 26 | 0.0053 −0.0193 −0.0001 | 7.98 | 39.653 | 16 |
| 210 | Si 26 | 0.0000 0.0061 −0.0191 | 8.69 | 44.378 | 16 |
| 211 | Si 27 | −0.0200 0.0000 0.0000 | 10.10 | 51.396 | 16 |
| 212 | Si 27 | 0.0053 −0.0193 −0.0001 | 10.05 | 49.760 | 16 |
| 213 | Si 27 | 0.0000 0.0061 −0.0191 | 7.91 | 39.994 | 16 |
| 214 | Si 28 | −0.0200 0.0000 0.0000 | 9.52 | 47.282 | 16 |
| 215 | Si 28 | 0.0053 −0.0193 −0.0001 | 7.83 | 38.842 | 16 |
| 216 | Si 28 | 0.0000 0.0061 −0.0191 | 9.14 | 46.283 | 16 |
| 217 | Si 29 | −0.0200 0.0000 0.0000 | 9.28 | 46.529 | 16 |
| 218 | Si 29 | 0.0053 −0.0193 −0.0001 | 8.88 | 44.845 | 16 |
| 219 | Si 29 | 0.0000 0.0061 −0.0191 | 8.58 | 43.093 | 16 |
| 220 | Cu 30 | −0.0200 0.0000 0.0000 | 3.29 | 16.548 | 19 |
| 221 | Cu 30 | 0.0053 −0.0193 −0.0001 | 0.60 | 2.983 | 16 |
| 222 | Cu 30 | 0.0000 0.0061 −0.0191 | 2.16 | 11.046 | 19 |
| 223 | Cu 31 | −0.0200 0.0000 0.0000 | 0.55 | 3.025 | 19 |
| 224 | Cu 31 | 0.0053 −0.0193 −0.0001 | 3.26 | 16.160 | 16 |
| 225 | Cu 31 | 0.0000 0.0061 −0.0191 | 0.61 | 2.669 | 20 |
| 226 | Cu 32 | −0.0200 0.0000 0.0000 | 0.79 | 3.857 | 16 |
| 227 | Cu 32 | 0.0053 −0.0193 −0.0001 | 1.98 | 9.867 | 19 |
| 228 | Cu 32 | 0.0000 0.0061 −0.0191 | 1.58 | 7.477 | 19 |
| 229 | Cu 33 | −0.0200 0.0000 0.0000 | 0.44 | 2.562 | 19 |
| 230 | Cu 33 | 0.0053 −0.0193 −0.0001 | 2.91 | 14.755 | 16 |
| 231 | Cu 33 | 0.0000 0.0061 −0.0191 | 1.30 | 6.149 | 16 |
| 232 | Cu 34 | −0.0200 0.0000 0.0000 | 0.90 | 5.008 | 19 |
| 233 | Cu 34 | 0.0053 −0.0193 −0.0001 | 0.88 | 4.607 | 16 |
| 234 | Cu 34 | 0.0000 0.0061 −0.0191 | 3.25 | 16.230 | 20 |
| 235 | Cu 35 | −0.0200 0.0000 0.0000 | 0.77 | 3.652 | 16 |
| 236 | Cu 35 | 0.0053 −0.0193 −0.0001 | 0.64 | 3.180 | 16 |
| 237 | Cu 35 | 0.0000 0.0061 −0.0191 | 2.72 | 14.058 | 16 |
| 238 | Cu 36 | −0.0200 0.0000 0.0000 | 0.94 | 5.025 | 16 |
| 239 | Cu 36 | 0.0053 −0.0193 −0.0001 | 1.84 | 8.594 | 16 |
| 240 | Cu 36 | 0.0000 0.0061 −0.0191 | 0.96 | 6.142 | 19 |
| 241 | Cu 37 | −0.0200 0.0000 0.0000 | 1.30 | 6.535 | 19 |
| 242 | Cu 37 | 0.0053 −0.0193 −0.0001 | 2.80 | 14.420 | 16 |
| 243 | Cu 37 | 0.0000 0.0061 −0.0191 | 0.64 | 4.126 | 20 |
| 244 | Se 38 | −0.0200 0.0000 0.0000 | 6.52 | 32.007 | 16 |
| 245 | Se 38 | 0.0053 −0.0193 −0.0001 | 5.60 | 28.650 | 16 |
| 246 | Se 38 | 0.0000 0.0061 −0.0191 | 6.14 | 28.002 | 16 |
| 247 | Se 39 | −0.0200 0.0000 0.0000 | 6.60 | 32.522 | 16 |
| 248 | Se 39 | 0.0053 −0.0193 −0.0001 | 5.39 | 27.873 | 16 |
| 249 | Se 39 | 0.0000 0.0061 −0.0191 | 6.10 | 30.502 | 19 |
| 250 | Se 40 | −0.0200 0.0000 0.0000 | 6.24 | 30.551 | 16 |
| 251 | Se 40 | 0.0053 −0.0193 −0.0001 | 5.68 | 28.079 | 16 |
| 252 | Se 40 | 0.0000 0.0061 −0.0191 | 7.04 | 33.083 | 16 |
| 253 | Sr 41 | −0.0200 0.0000 0.0000 | 1.11 | 5.927 | 16 |
| 254 | Sr 41 | 0.0053 −0.0193 −0.0001 | 1.54 | 7.746 | 16 |
| 255 | Sr 41 | 0.0000 0.0061 −0.0191 | 0.90 | 5.124 | 16 |
| 256 | Sr 42 | −0.0200 0.0000 0.0000 | 1.40 | 6.786 | 19 |
| 257 | Sr 42 | 0.0053 −0.0193 −0.0001 | 1.68 | 8.231 | 16 |
| 258 | Sr 42 | 0.0000 0.0061 −0.0191 | 1.61 | 8.057 | 16 |
| 259 | Sr 43 | −0.0200 0.0000 0.0000 | 1.24 | 5.840 | 16 |
| 260 | Sr 43 | 0.0053 −0.0193 −0.0001 | 1.42 | 7.323 | 16 |
| 261 | Sr 43 | 0.0000 0.0061 −0.0191 | 1.21 | 5.747 | 19 |
| 262 | Sr 44 | −0.0200 0.0000 0.0000 | 0.97 | 5.049 | 16 |
| 263 | Sr 44 | 0.0053 −0.0193 −0.0001 | 0.93 | 4.656 | 16 |
| 264 | Sr 44 | 0.0000 0.0061 −0.0191 | 0.78 | 3.984 | 16 |

## The run that the report quotes

```
DAV:  10    -0.473115965320E+03    0.14802E-03   -0.20820E-03  6056   0.436E-01    0.469E-01
DAV:  11    -0.473115991572E+03   -0.26252E-04   -0.92355E-04  6640   0.143E-01    0.434E-01
DAV:  12    -0.473115926805E+03    0.64767E-04   -0.15305E-04  6328   0.970E-02    0.335E-01
DAV:  13    -0.473115869353E+03    0.57452E-04   -0.11000E-04  6296   0.758E-02    0.213E-01
DAV:  14    -0.473115846769E+03    0.22584E-04   -0.72199E-05  4760   0.660E-02    0.158E-01
DAV:  15    -0.473115836671E+03    0.10098E-04   -0.43163E-05  5960   0.361E-02    0.102E-01
DAV:  16    -0.473115835754E+03    0.91686E-06   -0.10277E-05  3736   0.188E-02
   1 F= -.47311584E+03 E0= -.47311584E+03  d E =-.852465E-15
```

```
  FREE ENERGIE OF THE ION-ELECTRON SYSTEM (eV)
  ---------------------------------------------------
  free  energy   TOTEN  =      -473.11583575 eV

  energy  without entropy=     -473.11583575  energy(sigma->0) =     -473.11583575
 POSITION                                       TOTAL-FORCE (eV/Angst)
 -----------------------------------------------------------------------------------
      2.03599      2.44722      1.90418        -0.514091      0.267609     -0.018825
      3.34465      0.22445      1.12620        -0.051824     -0.013643      0.001599
      3.11236     -0.23495      5.21531        -0.009104     -0.015456      0.012135
      5.59778      0.89518      5.37962         0.009473     -0.001569      0.004500
      3.96518      1.43876      3.40126        -0.105439      0.028778     -0.118350
      5.03230     -0.97343      3.54623         0.004183     -0.010722     -0.000560
     -1.12276      1.73307      8.05047        -0.010479      0.000708     -0.016572
      5.00156     -0.80721      7.76566         0.000997      0.000528     -0.005499
     -0.57706      3.14216      3.23932         0.027438      0.002932      0.010690
     -0.56023      4.40807      0.94621         0.021824      0.016211      0.002097
      4.54449      0.54084      9.88778         0.010890      0.002789     -0.002021
      4.65840      2.49368      1.20924        -0.234175     -0.121288      0.096110
      3.54303      3.35028      6.70036        -0.004499      0.017301     -0.000186
      1.19740      2.08471      6.67393        -0.006005     -0.003035      0.013899
      2.59074      5.59397      0.36177        -0.002202      0.000369      0.008752
      5.03241     -3.24957     10.27019         0.002567     -0.017250     -0.000832
      1.49766      4.30114      5.30895        -0.006663     -0.001830      0.005519
      0.52479      3.04549     10.22022        -0.000761      0.004531      0.002629
      0.45085     -0.44574      2.59425         0.012113      0.008987     -0.006588
      4.36571      4.64376      2.56091        -0.005370      0.020748      0.021074
      0.74233     -2.20415     10.35405        -0.008372      0.015007      0.016445
      1.72314     -0.29567      8.81328        -0.002261      0.002509     -0.016130
     -1.87716      5.60521      4.92513         0.008648      0.005503      0.004723
     -0.97668      4.93683      7.78040        -0.004104     -0.009218     -0.007813
      4.53828      5.97098      3.51603        -0.017832     -0.012075     -0.004499
      4.45886      0.30343      4.45896        -0.009738      0.031866     -0.041119
      3.38761      1.65721      1.89338         1.024100     -0.156234      0.033183
      5.54488      3.61942      2.01043        -0.072657     -0.077256     -0.034956
      1.84558      3.34542     11.10461         0.004620      0.011678     -0.003538
      1.81409     -0.30288      3.90650        -0.001242     -0.001765      0.001839
      0.26481      1.46109      2.82065        -0.040819     -0.009501      0.018303
      2.21926      0.74755     10.27571        -0.001258     -0.000536      0.001225
      4.97177     -1.32239     10.20937        -0.008199     -0.000076      0.025439
      0.92755      2.48592      8.49506        -0.004701     -0.003098     -0.001856
      3.09564      3.91812      8.44882         0.000602      0.000905     -0.003397
      3.99431     -1.80189      6.51779        -0.001665      0.006362     -0.013433
      0.20659     -0.60733     11.19530        -0.013876      0.000735     -0.015740
      4.49832      0.82721      8.17524        -0.000064      0.000216      0.022733
      2.33818      2.81917      5.61238         0.007244     -0.014753     -0.004243
      1.91569     -2.00883      9.09044         0.015396      0.000935      0.013673
      1.54936      4.69397      2.48137        -0.009626      0.029906     -0.000311
      0.23813     -0.28686      6.74510         0.001253      0.003458      0.002455
     -1.06064      3.34640      5.80472         0.001850     -0.003837      0.000885
      5.27137      2.79260     11.13910        -0.006172     -0.007423     -0.003440
 -----------------------------------------------------------------------------------
    total drift:                               -0.006075      0.011323      0.013050
```

## Frequencies at the wave vectors that the supercell holds, in THz
